# Searches of neighbouring compositions: RbCu2BO3

DFT here is VASP in r²SCAN+rVV10. “The potential” is a learned interatomic potential.

Rb2Cu3BO4, as DFT relaxed it:
P-1; a 4.433, b 6.755, c 11.657, α 79.3, β 88.2, γ 82.4
Rb 2i 0.944 0.224 0.567
Rb 2i 0.242 0.750 0.011
Cu 2i 0.495 0.960 0.750
Cu 2i 0.466 0.377 0.339
Cu 2i 0.996 0.689 0.753
B 2i 0.289 0.324 0.794
O 2i 0.807 0.528 0.141
O 2i 0.286 0.122 0.845
O 2i 0.395 0.374 0.680
O 2i 0.733 0.847 0.642
Rb has 4 or 6 O at 2.80–3.03 Å; Cu has 2 O at 1.82–1.87 Å; B has 3 O at 1.38–1.39 Å; Cu–Cu contacts of 2.48 Å.

The relaxation of Rb2Cu3BO4 on the coarser k-mesh, printed by the script:
step   energy/eV  volume/Å³  force/(eV/Å)  pressure/GPa  cycles
   1  -215.81791    350.635         0.224        -0.864      18
   2  -215.83837     343.66         0.224        -0.152      19
   3  -215.88345    342.468        0.0861        -0.112      17
   4  -215.88826    340.211        0.0379         0.098      18
   5  -215.88914    339.967        0.0177         0.139      20

VASP's OSZICAR for Rb2Cu3BO4, on the final 5×4×2 k-mesh:
       N       E                     dE             d eps       ncg     rms          rms(c)
DAV:   1    -0.216048960629E+03   -0.21605E+03   -0.26974E+00  5656   0.180E+01    0.478E+00
DAV:   2    -0.215982334312E+03    0.66626E-01   -0.29592E+00  5400   0.233E+01    0.591E+00
DAV:   3    -0.215883682291E+03    0.98652E-01   -0.62643E-01  6304   0.105E+01    0.292E+00
DAV:   4    -0.215893122362E+03   -0.94401E-02   -0.16282E-01  8208   0.233E+00    0.906E+00
DAV:   5    -0.215897228378E+03   -0.41060E-02   -0.25190E-02  8936   0.113E+00    0.112E+01
DAV:   6    -0.215898866645E+03   -0.16383E-02   -0.35588E-03  8408   0.516E-01    0.111E+01
DAV:   7    -0.215905516307E+03   -0.66497E-02   -0.40182E-02  6296   0.215E+00    0.230E+01
DAV:   8    -0.215904735847E+03    0.78046E-03   -0.19977E-02  7584   0.142E+00    0.322E+01
DAV:   9    -0.215901358303E+03    0.33775E-02   -0.20673E-02  6929   0.103E+00    0.144E+01
DAV:  10    -0.215902311958E+03   -0.95365E-03   -0.25284E-01  6240   0.540E+00    0.311E+01
DAV:  11    -0.215894969842E+03    0.73421E-02   -0.41889E-02  6304   0.141E+00    0.221E+01
DAV:  12    -0.215889533972E+03    0.54359E-02   -0.72090E-02  7016   0.164E+00    0.257E+00
DAV:  13    -0.215888692399E+03    0.84157E-03   -0.91416E-03  6024   0.770E-01    0.367E+00
DAV:  14    -0.215888675126E+03    0.17273E-04   -0.17085E-03  7984   0.279E-01    0.417E-01
DAV:  15    -0.215888646729E+03    0.28397E-04   -0.26457E-04  7256   0.165E-01    0.463E-01
DAV:  16    -0.215888657223E+03   -0.10494E-04   -0.18606E-04  6272   0.130E-01    0.435E-01
DAV:  17    -0.215888672270E+03   -0.15047E-04   -0.34112E-05  4864   0.738E-02    0.298E-01
DAV:  18    -0.215888668154E+03    0.41162E-05   -0.14151E-05  3520   0.457E-02
   1 F= -.21588867E+03 E0= -.21588867E+03  d E =-.325391E-19

Rb3Cu3B2O6, as DFT relaxed it:
P-1; a 5.706, b 6.451, c 6.939, α 94.3, β 97.2, γ 107.4
Rb 2i 0.824 0.953 0.695
Rb 1c 0.000 0.500 0.000
Cu 2i 0.299 0.552 0.494
Cu 1d 0.500 0.000 0.000
B 2i 0.374 0.275 0.763
O 2i 0.202 0.362 0.672
O 2i 0.309 0.168 0.923
O 2i 0.409 0.724 0.306
Rb has 6 O at 2.78–3.29 Å; Cu has 2 O at 1.81–1.83 Å; B has 3 O at 1.38–1.39 Å.

The relaxation of Rb3Cu3B2O6 on the coarser k-mesh, printed by the script:
step   energy/eV  volume/Å³  force/(eV/Å)  pressure/GPa  cycles
   1    -152.049    245.224        0.1671        -0.566      18
   2  -152.05537    240.342        0.1584        -0.185      16
   3   -152.0671    240.565        0.0711        -0.179      19
   4  -152.06731    239.818        0.0489         0.155      17
   5  -152.06793    240.171        0.0059        -0.011      20

VASP's OSZICAR for Rb3Cu3B2O6, on the final 4×4×4 k-mesh:
       N       E                     dE             d eps       ncg     rms          rms(c)
DAV:   1    -0.152557589917E+03   -0.15256E+03   -0.38097E+00  6884   0.288E+01    0.672E+00
DAV:   2    -0.152373911659E+03    0.18368E+00   -0.70488E+00  6264   0.325E+01    0.767E+00
DAV:   3    -0.152051778681E+03    0.32213E+00   -0.12212E+00  6536   0.162E+01    0.259E+00
DAV:   4    -0.152063711973E+03   -0.11933E-01   -0.24594E-01  8584   0.339E+00    0.725E+00
DAV:   5    -0.152067763185E+03   -0.40512E-02   -0.29724E-02  8280   0.102E+00    0.974E+00
DAV:   6    -0.152068531803E+03   -0.76862E-03   -0.87434E-03  8936   0.761E-01    0.693E+00
DAV:   7    -0.152068038788E+03    0.49302E-03   -0.35485E-03  6840   0.514E-01    0.411E+00
DAV:   8    -0.152067878980E+03    0.15981E-03   -0.10784E-03  8312   0.420E-01    0.281E+00
DAV:   9    -0.152067897811E+03   -0.18831E-04   -0.26344E-04  8352   0.217E-01    0.189E+00
DAV:  10    -0.152067869185E+03    0.28626E-04   -0.20329E-04  6696   0.189E-01    0.115E+00
DAV:  11    -0.152067855319E+03    0.13866E-04   -0.26038E-04  8752   0.104E-01    0.232E-01
DAV:  12    -0.152067861347E+03   -0.60277E-05   -0.14006E-05  4832   0.334E-02    0.249E-01
DAV:  13    -0.152067860395E+03    0.95145E-06   -0.65085E-06  3224   0.295E-02
   1 F= -.15206786E+03 E0= -.15206786E+03  d E =-.178546E-12

Rb2Cu2B2O5, as DFT relaxed it:
C2/c; a 13.783, b 6.809, c 9.310, α 90.0, β 122.0, γ 90.0
Rb 8f 0.354 0.158 0.371
Cu 8f 0.879 0.125 0.541
B 8f 0.921 0.164 0.282
O 8f 0.405 0.757 0.397
O 4e 0.000 0.745 0.750
O 8f 0.141 0.006 0.308
Rb has 6 O at 2.80–3.16 Å; Cu has 2 O at 1.80 Å; B has 3 O at 1.36–1.41 Å.

The relaxation of Rb2Cu2B2O5 on the coarser k-mesh, printed by the script:
step   energy/eV  volume/Å³  force/(eV/Å)  pressure/GPa  cycles
   1  -233.45333    373.465        0.1947          -0.5      12
   2  -233.45236    366.039        0.1927         0.139      14
   3  -233.46873    370.155        0.0133         0.083      12
   4  -233.46826    371.436         0.008        -0.232      17
   5  -233.46886    370.575        0.0033        -0.019      17

VASP's OSZICAR for Rb2Cu2B2O5, on the final 4×4×3 k-mesh:
       N       E                     dE             d eps       ncg     rms          rms(c)
DAV:   1    -0.233936343748E+03   -0.23394E+03   -0.46440E+00  8135   0.226E+01    0.758E+00
DAV:   2    -0.233658623161E+03    0.27772E+00   -0.41968E+00  7160   0.231E+01    0.717E+00
DAV:   3    -0.233448333983E+03    0.21029E+00   -0.11030E+00  7645   0.112E+01    0.171E+00
DAV:   4    -0.233467295982E+03   -0.18962E-01   -0.17290E-01  9920   0.203E+00    0.590E+00
DAV:   5    -0.233469201055E+03   -0.19051E-02   -0.12623E-02  9520   0.499E-01    0.681E+00
DAV:   6    -0.233472079083E+03   -0.28780E-02   -0.15000E-02  8860   0.847E-01    0.899E+00
DAV:   7    -0.233494008834E+03   -0.21930E-01   -0.47104E-02 10400   0.184E+00    0.189E+01
DAV:   8    -0.233470313921E+03    0.23695E-01   -0.16357E-01  9900   0.321E+00    0.145E+01
DAV:   9    -0.233474497720E+03   -0.41838E-02   -0.34492E-02  9380   0.100E+00    0.111E+01
DAV:  10    -0.233469273068E+03    0.52247E-02   -0.30485E-02 10190   0.144E+00    0.131E+00
DAV:  11    -0.233469837363E+03   -0.56430E-03   -0.36612E-03  8680   0.504E-01    0.923E-01
DAV:  12    -0.233469887132E+03   -0.49768E-04   -0.61400E-04  8740   0.112E-01    0.211E+00
DAV:  13    -0.233469569702E+03    0.31743E-03   -0.71639E-04  9780   0.224E-01    0.826E-01
DAV:  14    -0.233469559866E+03    0.98365E-05   -0.26128E-04  9630   0.810E-02    0.928E-02
DAV:  15    -0.233469562845E+03   -0.29791E-05   -0.17450E-05  5490   0.275E-02
   1 F= -.23346956E+03 E0= -.23346956E+03  d E =-.401738E-18

Rb2Cu5BO5, as DFT relaxed it:
C2; a 18.832, b 4.776, c 11.096, α 90.0, β 104.9, γ 90.0
Rb 4c 0.861 0.327 0.302
Rb 4c 0.646 0.796 0.215
Cu 4c 0.871 0.812 0.562
Cu 4c 0.750 0.570 0.500
Cu 2b 0.000 0.842 0.500
Cu 4c 0.871 0.776 0.026
Cu 4c 0.746 0.571 0.996
Cu 2a 0.000 0.699 0.000
B 4c 0.997 0.780 0.254
O 4c 0.571 0.290 0.279
O 4c 0.960 0.695 0.132
O 4c 0.704 0.319 0.582
O 4c 0.955 0.835 0.334
O 4c 0.714 0.321 0.096
Rb has 5 or 6 O at 2.91–3.45 Å; Cu has 2 O at 1.82–1.85 Å; B has 3 O at 1.36–1.42 Å; Cu–Cu contacts of 2.39–2.50 Å.

The relaxation of Rb2Cu5BO5 on the coarser k-mesh, printed by the script:
step   energy/eV  volume/Å³  force/(eV/Å)  pressure/GPa  cycles
   1  -271.36128    500.248        0.2245        -1.084      17
   2  -271.40729     490.31        0.2035        -0.933      31
   3  -271.45692    478.898        0.1699        -0.168      28
   4  -271.46958    479.187        0.0435         0.032      18
   5  -271.47019    482.267        0.0355        -0.042      23

VASP's OSZICAR for Rb2Cu5BO5, on the final 5×3×2 k-mesh:
       N       E                     dE             d eps       ncg     rms          rms(c)
DAV:   1    -0.271596930205E+03   -0.27160E+03   -0.36471E+00  6330   0.186E+01    0.648E+00
DAV:   2    -0.271526935740E+03    0.69994E-01   -0.16902E+00  5640   0.181E+01    0.829E+00
DAV:   3    -0.271495131646E+03    0.31804E-01   -0.52390E-01  6240   0.841E+00    0.368E+00
DAV:   4    -0.271508655068E+03   -0.13523E-01   -0.19345E-01  8210   0.265E+00    0.504E+00
DAV:   5    -0.271504161764E+03    0.44933E-02   -0.38702E-02  6810   0.282E+00    0.555E+00
DAV:   6    -0.271505573879E+03   -0.14121E-02   -0.27245E-02  7470   0.218E+00    0.445E+00
DAV:   7    -0.271502792284E+03    0.27816E-02   -0.10407E-02  6210   0.137E+00    0.229E+00
DAV:   8    -0.271502529399E+03    0.26289E-03   -0.92660E-03  8070   0.715E-01    0.143E+00
DAV:   9    -0.271502337238E+03    0.19216E-03   -0.22276E-03  7250   0.320E-01    0.898E-01
DAV:  10    -0.271502257561E+03    0.79676E-04   -0.64614E-04  7260   0.182E-01    0.515E-01
DAV:  11    -0.271502096157E+03    0.16140E-03   -0.37829E-04  8110   0.245E-01    0.106E-01
DAV:  12    -0.271502101783E+03   -0.56265E-05   -0.38467E-04  6400   0.107E-01    0.981E-02
DAV:  13    -0.271502098921E+03    0.28617E-05   -0.36941E-05  5030   0.473E-02
   1 F= -.27150210E+03 E0= -.27150210E+03  d E =-.148379E-13

Rb3Cu5O4, as DFT relaxed it:
P21/c; a 9.864, b 7.238, c 14.179, α 90.0, β 107.0, γ 90.0
Rb 4e 0.603 0.333 0.593
Rb 4e 0.770 0.719 0.084
Rb 4e 0.822 0.422 0.392
Cu 4e 0.566 0.078 0.380
Cu 4e 0.040 0.691 0.882
Cu 4e 0.800 0.554 0.867
Cu 4e 0.565 0.675 0.743
Cu 4e 0.932 0.442 0.735
O 4e 0.505 0.310 0.389
O 4e 0.970 0.047 0.369
O 4e 0.364 0.158 0.622
O 4e 0.893 0.425 0.602
Rb has 4 O at 2.75–3.22 Å; Cu has 2 O at 1.80–1.85 Å.

The relaxation of Rb3Cu5O4 on the coarser k-mesh, printed by the script:
step   energy/eV  volume/Å³  force/(eV/Å)  pressure/GPa  cycles
   1  -538.41519   1008.569        0.1057        -1.234      21
   2  -538.51647    988.519        0.1086        -0.654      19
   3   -538.5419    970.236        0.1205         0.004      24
   4  -538.54668    958.592        0.1006         0.261      27
   5  -538.57163    959.796        0.0333         0.206      18
   6   -538.5732     966.83        0.0427         0.032      22
   7  -538.57588    968.255        0.0128        -0.007      22

VASP's OSZICAR for Rb3Cu5O4, on the final 3×3×2 k-mesh:
       N       E                     dE             d eps       ncg     rms          rms(c)
DAV:   1    -0.545151246774E+03   -0.54515E+03   -0.48673E+01  4920   0.485E+01    0.350E+01
DAV:   2    -0.540991201621E+03    0.41600E+01   -0.67654E+01  4830   0.735E+01    0.399E+01
DAV:   3    -0.538631843584E+03    0.23594E+01   -0.76644E+00  5460   0.206E+01    0.194E+01
DAV:   4    -0.538925495078E+03   -0.29365E+00   -0.20237E+00  6000   0.156E+01    0.106E+01
DAV:   5    -0.538553399308E+03    0.37210E+00   -0.11904E+00  4800   0.143E+01    0.512E+00
DAV:   6    -0.538579324051E+03   -0.25925E-01   -0.44042E-01  7005   0.269E+00    0.310E+00
DAV:   7    -0.538586698313E+03   -0.73743E-02   -0.66421E-02  7815   0.101E+00    0.345E+00
DAV:   8    -0.538588468198E+03   -0.17699E-02   -0.70994E-03  8115   0.414E-01    0.512E+00
DAV:   9    -0.538585863507E+03    0.26047E-02   -0.24467E-02  6480   0.866E-01    0.245E+00
DAV:  10    -0.538586039341E+03   -0.17583E-03   -0.70456E-03  5520   0.826E-01    0.147E+00
DAV:  11    -0.538585721893E+03    0.31745E-03   -0.28259E-03  6465   0.335E-01    0.473E-01
DAV:  12    -0.538585506963E+03    0.21493E-03   -0.96336E-04  6915   0.186E-01    0.407E-01
DAV:  13    -0.538585455053E+03    0.51909E-04   -0.42030E-04  6480   0.131E-01    0.561E-01
DAV:  14    -0.538585333610E+03    0.12144E-03   -0.53597E-04  5250   0.157E-01    0.809E-01
DAV:  15    -0.538585326121E+03    0.74892E-05   -0.21406E-04  4830   0.969E-02    0.600E-01
DAV:  16    -0.538585316874E+03    0.92470E-05   -0.70030E-05  3975   0.340E-02
   1 F= -.53858532E+03 E0= -.53858532E+03  d E =-.167828E-21

The lowest states of the two searches for RbCu3B2O5, in the potential:
group  atoms  Å³/atom  meV/atom
P-1       22    14.79       0.0
P-1       22    14.52       1.0
P-1       22    14.29       1.2
P1        22    14.62       1.7
Pc        22    14.24       2.1
P-1       22    13.61       3.6
P-1       22    13.68       5.2
P-1       22    14.23       5.7
C2        22    14.05       6.9
P-1       22    15.13       7.0
P1        11    15.62       7.7
P1        22    15.11       9.0

The lowest of them:
P-1; a 6.012, b 7.086, c 8.215, α 77.9, β 76.1, γ 76.1
Rb 2i 0.250 0.293 0.487
Cu 2i 0.821 0.296 0.213
Cu 2i 0.790 0.714 0.057
Cu 2i 0.463 0.078 0.164
B 2i 0.270 0.773 0.408
B 2i 0.263 0.719 0.113
O 2i 0.379 0.925 0.366
O 2i 0.220 0.673 0.568
O 2i 0.484 0.742 0.032
O 2i 0.107 0.711 0.019
O 2i 0.807 0.301 0.713
Rb has 7 O at 2.77–3.17 Å; Cu has 2 O at 1.81–1.86 Å; B has 3 O at 1.34–1.43 Å.

The lowest states of the two searches for Rb2Cu3BO4, in the potential:
group  atoms  Å³/atom  meV/atom
P-1       20    17.53       0.0
Cc        20    17.67       1.6
P-1       20    19.34       8.7
P-1       20    18.11       9.7
P1        40    17.76       9.9
P1        20    17.62      11.4
P1        40    17.83      12.7
C2        40    18.03      13.8
Pc        20    20.03      19.9
P1        20    19.24      21.0
Cm        10    20.51      21.8
P1        20    19.22      22.2

The lowest of them:
P-1; a 4.613, b 6.834, c 11.447, α 78.7, β 87.1, γ 82.5
Rb 2i 0.951 0.222 0.571
Rb 2i 0.240 0.749 0.014
Cu 2i 0.508 0.966 0.750
Cu 2i 0.460 0.377 0.343
Cu 2i 0.989 0.678 0.757
B 2i 0.295 0.326 0.793
O 2i 0.800 0.530 0.139
O 2i 0.295 0.126 0.844
O 2i 0.393 0.380 0.675
O 2i 0.742 0.841 0.646
Rb has 4 or 6 O at 2.84–3.08 Å; Cu has 2 O at 1.83–1.86 Å; B has 3 O at 1.38–1.39 Å.

The lowest states of the two searches for Rb2Cu2B2O5, in the potential:
group  atoms  Å³/atom  meV/atom
C2/c      22    16.98       0.0
C2/c      22    16.98       0.0
C2/c      22    16.45      10.0
P-1       22    16.44      10.0
P21/c     44    16.44      10.0
C2        11    19.43      26.6
C2        11    16.67      26.8
P-1       22    16.68      27.4
P-1       22    15.77      30.0
C2/c      22    16.13      30.7
P-1       22    16.58      30.8
P-1       22    16.40      31.5

The lowest of them:
C2/c; a 13.897, b 6.780, c 9.379, α 90.0, β 122.3, γ 90.0
Rb 8f 0.854 0.657 0.874
Cu 8f 0.878 0.126 0.039
B 8f 0.921 0.163 0.780
O 8f 0.905 0.256 0.894
O 4e 0.000 0.747 0.250
O 8f 0.142 0.004 0.810
Rb has 6 O at 2.79–3.18 Å; Cu has 2 O at 1.81 Å; B has 3 O at 1.36–1.41 Å.

The lowest states of the two searches for RbCu5B2O6, in the potential:
group  atoms  Å³/atom  meV/atom
C2/c      28    14.35       0.0
Pm        42    15.85      10.6
P1        14    14.82      13.6
P1        28    14.40      14.4
P-1       14    15.06      14.7
P1        28    14.51      15.5
P-1       28    14.20      17.4
P21       28    14.25      18.1
P2        14    14.22      18.1
P21       28    14.23      18.1
P1        28    14.67      23.4
P1        28    14.76      23.8

The lowest of them:
C2; a 11.575, b 9.749, c 8.292, α 90.0, β 120.8, γ 90.0
Rb 4c 0.750 0.283 0.250
Cu 4c 0.965 0.409 0.764
Cu 4c 0.853 0.221 0.890
Cu 4c 0.036 0.656 0.737
Cu 4c 0.000 0.033 0.750
Cu 4c 0.147 0.844 0.610
B 4c 0.220 0.493 0.045
B 4c 0.220 0.573 0.544
O 4c 0.806 0.613 0.049
O 4c 0.338 0.481 0.219
O 4c 0.663 0.584 0.282
O 4c 0.807 0.452 0.549
O 4c 0.134 0.685 0.472
O 4c 0.135 0.381 0.973
Rb has 6 O at 2.76–3.16 Å; Cu has 2 O at 1.83–1.89 Å; B has 3 O at 1.36–1.39 Å.

The lowest states of the two searches for Rb2Cu5BO5, in the potential:
group  atoms  Å³/atom  meV/atom
C2        26    19.24       0.0
P-1       26    19.30       0.4
P-1       26    20.22       4.6
P1        13    16.99       6.5
P1        26    18.85       7.1
P1        26    18.50       8.6
P1        13    18.70       8.8
P1        13    18.70       8.8
P1        13    19.27      14.1
P-1       26    19.28      14.6
P1        13    17.96      14.9
P1        13    16.88      16.5

The lowest of them:
C2; a 19.395, b 4.837, c 11.043, α 90.0, β 105.0, γ 90.0
Rb 4c 0.864 0.333 0.304
Rb 4c 0.644 0.789 0.213
Cu 4c 0.872 0.803 0.568
Cu 4c 0.750 0.558 0.501
Cu 2b 0.000 0.847 0.500
Cu 4c 0.872 0.783 0.029
Cu 4c 0.746 0.593 0.995
Cu 2a 0.000 0.685 0.000
B 4c 0.996 0.777 0.252
O 4c 0.569 0.286 0.274
O 4c 0.959 0.688 0.131
O 4c 0.702 0.306 0.575
O 4c 0.956 0.837 0.333
O 4c 0.712 0.343 0.090
Rb has 5 or 6 O at 2.96–3.44 Å; Cu has 2 O at 1.82–1.85 Å; B has 3 O at 1.36–1.41 Å; Cu–Cu contacts of 2.42 Å.

The lowest states of the two searches for Rb3Cu3B2O6, in the potential:
group  atoms  Å³/atom  meV/atom
P-1       14    17.52       0.0
P-1       14    17.50       0.0
P-1       14    17.34       0.7
P-1       28    17.98       2.8
C2/c      28    17.09       4.1
P-1       28    17.86       4.6
P21/c     28    18.57       6.8
P-1       14    17.22       7.3
P-1       14    17.22       7.3
P-1       14    17.49       9.8
P-1       28    18.26      10.1
P-1       28    18.43      11.8

The lowest of them:
P-1; a 5.844, b 6.540, c 6.854, α 94.0, β 97.5, γ 108.1
Rb 2i 0.820 0.962 0.694
Rb 1c 0.000 0.500 0.000
Cu 2i 0.299 0.547 0.491
Cu 1d 0.500 0.000 0.000
B 2i 0.369 0.269 0.762
O 2i 0.202 0.355 0.669
O 2i 0.300 0.153 0.918
O 2i 0.413 0.721 0.303
Rb has 6 O at 2.81–3.33 Å; Cu has 2 O at 1.82–1.83 Å; B has 3 O at 1.38 Å.
